# Vibrations at the zone centre, in DFT: Yb4Pb3Se3N12, polymorph S26

The nominal charges in Yb4Pb3Se3N12 are Yb +3, Pb +4, Se +4 and N -3.

Settings, polymorph S26 of Yb4Pb3Se3N12
Our DFT code, 500 eV, 0 K, no spin–orbit coupling; structure and forces: r²SCAN+rVV10 with a Hubbard U of 4.36 eV on Yb
U of 4.36 eV on Yb: the same as in the magnetic calculations, where it is matched to HSE06
collinear spins, 0.0 μB in the cell: opposed moments (2 Yb up, 2 Yb down), reached from a start in another order; the lowest order of the magnetic calculations needs a larger cell
error bars cover: k-mesh, cutoff, step and force noise; never the functional's error or temperature
not calculated: wave vectors other than Γ, anharmonicity
in the relaxation for these runs one Pb atom moved by 0.50 Å, the most of any, so the results are of a somewhat different structure from the one that they started from

Optical modes at Γ, polymorph S26 of Yb4Pb3Se3N12: P1, 22 atoms, 21.27 Å³/atom
modes: 63; imaginary: 0; noise floor of the force constants, for the lowest mode: 11 cm⁻¹
modes within their noise of zero: 9 cm⁻¹ (A)
total energy at rest: -5091.9530 eV/atom, comparable only within one build of our DFT code and one U
Raman active: 63A; infrared active: 63A; silent: none
mode  cm⁻¹           symmetry  kinetic energy; motion
1     9.2            A         N 93%; shifts N₂ groups
2     11.2           A         Yb 43%, Pb 37%
15    51.7 ± 0.9     A         Se 71%, Pb 23%
62    2411.4         A         N 100%; stretches N–N
63    2412.6 ± 27.9  A         N 100%; stretches N–N

Wall time and hardware
Our DFT code, r²SCAN+rVV10+U with spin, the search for a lower electronic state: 22 atoms (P1 at rest), 4×4×1 k-points, 500 eV, 3.4 min on one NVIDIA H100 GPU
Our DFT code, r²SCAN+rVV10+U with spin, a relaxation of the cell and the atoms: 22 atoms (P1 at rest), 9×8×2 k-points, 500 eV, 27.6 min on one NVIDIA H100 GPU
Our DFT code, r²SCAN+rVV10+U with spin, the forces and stress at rest: 22 atoms (P1 at rest), 9×8×2 k-points, 500 eV, 34 s on one NVIDIA H100 GPU
Our DFT code, r²SCAN+rVV10+U with spin, the forces of a displaced cell: 22 atoms (P1 at rest), 9×8×2 k-points, 500 eV, 33 s (median of 132 runs) on one NVIDIA H100 GPU
Our DFT code, r²SCAN+rVV10+U with spin, the forces of a frozen mode: 22 atoms (P1 at rest), 9×8×2 k-points, 500 eV, 33 s (median of 4 runs) on one NVIDIA H100 GPU
Our DFT code, r²SCAN+rVV10+U with spin, the forces of a frozen mode: 22 atoms (P1 at rest), 14×11×2 k-points, 500 eV, 63 s (median of 4 runs) on one NVIDIA H100 GPU
Our DFT code, r²SCAN+rVV10+U with spin, the forces of a frozen mode: 22 atoms (P1 at rest), 9×8×2 k-points, 650 eV, 53 s (median of 4 runs) on one NVIDIA H100 GPU

Further known sources of error: the size of the finite steps or strains.
